# Searches of neighbouring compositions: Lu3B8Sb5O24

DFT here is VASP in r²SCAN+rVV10. “The potential” is a learned interatomic potential.

BSbO3, as DFT relaxed it:
P21/c; a 9.930, b 4.415, c 5.772, α 90.0, β 103.6, γ 90.0
B 4e 0.440 0.304 0.685
Sb 4e 0.837 0.515 0.599
O 4e 0.545 0.383 0.299
O 4e 0.075 0.175 0.159
O 4e 0.681 0.809 0.447
B has 3 O at 1.36–1.39 Å; Sb has 3 O at 2.00–2.05 Å.

The relaxation of BSbO3 on the coarser k-mesh, printed by the script:
step   energy/eV  volume/Å³  force/(eV/Å)  pressure/GPa  cycles
   1  -239.79412    244.773        0.4795         1.737       8
   2  -239.78581    249.684        0.4807          0.83      14
   3  -239.82222    246.008        0.0288         0.032      11
   4  -239.82261    245.908        0.0094        -0.019      12

VASP's OSZICAR for BSbO3, on the final 5×4×3 k-mesh:
       N       E                     dE             d eps       ncg     rms          rms(c)
DAV:   1    -0.240173179888E+03   -0.24017E+03   -0.49364E+00  8112   0.312E+01    0.401E+00
DAV:   2    -0.239808052256E+03    0.36513E+00   -0.10918E+00  7864   0.214E+01    0.991E-01
DAV:   3    -0.239822688883E+03   -0.14637E-01   -0.26292E-01  8032   0.376E+00    0.886E-01
DAV:   4    -0.239822942142E+03   -0.25326E-03   -0.17643E-02  8176   0.182E+00    0.684E-01
DAV:   5    -0.239824452038E+03   -0.15099E-02   -0.70767E-03  8016   0.128E+00    0.216E-01
DAV:   6    -0.239823510709E+03    0.94133E-03   -0.30945E-03  8176   0.102E+00    0.508E-02
DAV:   7    -0.239823541535E+03   -0.30826E-04   -0.67468E-04  7512   0.173E-01    0.247E-02
DAV:   8    -0.239823540444E+03    0.10917E-05   -0.32348E-05  4992   0.985E-02
   1 F= -.23982354E+03 E0= -.23982354E+03  d E =-.306466E-11

BSb3O6, as DFT relaxed it:
C2/c; a 14.964, b 9.891, c 9.326, α 90.0, β 124.6, γ 90.0
B 8f 0.612 0.490 0.967
Sb 8f 0.895 0.504 0.515
Sb 8f 0.155 0.789 0.728
Sb 8f 0.122 0.197 0.742
O 8f 0.798 0.610 0.298
O 8f 0.786 0.328 0.386
O 8f 0.026 0.621 0.545
O 8f 0.078 0.896 0.508
O 8f 0.873 0.867 0.457
O 8f 0.627 0.500 0.334
B has 3 O at 1.36–1.38 Å; Sb has 4 O at 1.99–2.38 Å.

The relaxation of BSb3O6 on the coarser k-mesh, printed by the script:
step   energy/eV  volume/Å³  force/(eV/Å)  pressure/GPa  cycles
   1   -540.0661    565.062        0.5092         2.064      15
   2  -540.04722    576.435        0.5472         1.351      13
   3  -540.15004    569.125          0.06         0.025      13
   4  -540.15073    567.865        0.0548        -0.003      12
   5  -540.15533     568.43        0.0072        -0.001      10

VASP's OSZICAR for BSb3O6, on the final 3×3×3 k-mesh:
       N       E                     dE             d eps       ncg     rms          rms(c)
DAV:   1    -0.540484519208E+03   -0.54048E+03   -0.14283E+01  8144   0.323E+01    0.475E+00
DAV:   2    -0.540137938906E+03    0.34658E+00   -0.11479E+00  8456   0.192E+01    0.230E+00
DAV:   3    -0.540156802101E+03   -0.18863E-01   -0.28400E-01  8408   0.436E+00    0.116E+00
DAV:   4    -0.540159659842E+03   -0.28577E-02   -0.40820E-02  8504   0.273E+00    0.479E-01
DAV:   5    -0.540159114834E+03    0.54501E-03   -0.89719E-03  8632   0.139E+00    0.133E-01
DAV:   6    -0.540159139655E+03   -0.24821E-04   -0.22200E-03  8424   0.609E-01    0.427E-02
DAV:   7    -0.540159139544E+03    0.11121E-06   -0.27384E-04  6432   0.297E-01    0.317E-02
DAV:   8    -0.540159116627E+03    0.22917E-04   -0.20027E-05  3728   0.182E-01    0.731E-03
DAV:   9    -0.540159116962E+03   -0.33523E-06   -0.12030E-05  3360   0.895E-02
   1 F= -.54015912E+03 E0= -.54015912E+03  d E =-.131038E-32

LuBSb2O6, as DFT relaxed it:
P-1; a 5.381, b 7.133, c 7.878, α 72.9, β 70.2, γ 82.5
Lu 2i 0.723 0.707 0.951
B 2i 0.698 0.046 0.159
Sb 2i 0.938 0.299 0.735
Sb 2i 0.615 0.297 0.359
O 2i 0.553 0.512 0.814
O 2i 0.561 0.902 0.715
O 2i 0.756 0.841 0.175
O 2i 0.892 0.138 0.204
O 2i 0.952 0.495 0.185
O 2i 0.313 0.854 0.035
Lu has 8 O at 2.26–2.57 Å; B has 4 O at 1.43–1.50 Å; Sb has 3 or 4 O at 1.97–2.24 Å.

The relaxation of LuBSb2O6 on the coarser k-mesh, printed by the script:
step   energy/eV  volume/Å³  force/(eV/Å)  pressure/GPa  cycles
   1  -307.17263    271.101        0.6524         4.054      19
   2  -307.16087    276.538        0.6338         1.071      23
   3  -307.21069    273.469         0.064        -0.199      19
   4  -307.21357    272.094        0.0635        -0.188      17
   5  -307.20999    268.655        0.0931         0.302      18
   6  -307.20471    266.541        0.0325         0.722      23
   7  -307.20438    266.432        0.0085         0.925      17
   8  -307.20618    266.917        0.0219         0.723      30
   9  -307.20523    266.606        0.0054         0.578      16
  10  -307.20452    266.454        0.0131         0.619      35
  11  -307.20394    266.334         0.009           1.1      17
  12   -307.2044    266.414        0.0064         0.649      18
  13  -307.20414    266.349        0.0044         0.426      23
  14   -307.1918    264.564        0.0504         1.103      17
  15  -307.20028     265.57        0.0171          0.58      28
  16  -307.19382    264.478         0.024         0.744      19
  17  -307.21356    272.094        0.0643        -0.274      11
  18   -307.2043    266.665         0.055         0.507      17
  19  -307.21427    271.176        0.0064         0.109      16
  20  -307.21425     271.68        0.0061        -0.028      15

VASP's OSZICAR for LuBSb2O6, on the final 5×4×3 k-mesh:
       N       E                     dE             d eps       ncg     rms          rms(c)
DAV:   1    -0.307367002932E+03   -0.30737E+03   -0.49749E+00 14400   0.319E+01    0.321E+00
DAV:   2    -0.307182851548E+03    0.18415E+00   -0.10341E+00 13350   0.183E+01    0.897E-01
DAV:   3    -0.307212302152E+03   -0.29451E-01   -0.39190E-01 14880   0.459E+00    0.828E-01
DAV:   4    -0.307211621721E+03    0.68043E-03   -0.18055E-02 14760   0.176E+00    0.639E-01
DAV:   5    -0.307213384093E+03   -0.17624E-02   -0.70785E-03 14850   0.148E+00    0.146E-01
DAV:   6    -0.307214104089E+03   -0.72000E-03   -0.59565E-03 14565   0.576E-01    0.555E-02
DAV:   7    -0.307214236440E+03   -0.13235E-03   -0.89258E-04 13380   0.246E-01    0.280E-02
DAV:   8    -0.307214270448E+03   -0.34008E-04   -0.10347E-04 10740   0.254E-01    0.127E-02
DAV:   9    -0.307214287713E+03   -0.17265E-04   -0.38971E-05  9165   0.684E-02    0.292E-03
DAV:  10    -0.307214289747E+03   -0.20333E-05   -0.10830E-05  7275   0.480E-02
   1 F= -.30721429E+03 E0= -.30721429E+03  d E =-.233118E-46

LuB6SbO12, as DFT relaxed it:
C2; a 6.866, b 5.134, c 12.864, α 90.0, β 103.0, γ 90.0
Lu 2a 0.000 0.872 0.000
B 4c 0.032 0.630 0.255
B 4c 0.273 0.974 0.351
B 4c 0.209 0.976 0.845
Sb 2b 0.000 0.900 0.500
O 4c 0.877 0.465 0.275
O 4c 0.885 0.801 0.651
O 4c 0.304 0.128 0.440
O 4c 0.312 0.970 0.769
O 4c 0.953 0.805 0.163
O 4c 0.246 0.110 0.940
Lu has 6 O at 2.20–2.35 Å; B has 3 or 4 O at 1.34–1.50 Å; Sb has 4 O at 1.97–2.31 Å.

The relaxation of LuB6SbO12 on the coarser k-mesh, printed by the script:
step   energy/eV  volume/Å³  force/(eV/Å)  pressure/GPa  cycles
   1  -227.88672    224.745        0.5809         1.075      12
   2  -227.88595    220.277        0.5405         2.073      14
   3  -227.91115    222.569        0.0861        -0.059      14
   4  -227.91237    220.287        0.1297         0.028      14
   5  -227.91283    220.116         0.031         0.183      13
   6  -227.91329    220.668        0.0388         0.156      13
   7  -227.91336    220.655        0.0108          0.24      12
   8  -227.91343    221.113        0.0502        -0.095      13
   9  -227.91348    220.881        0.0064          0.06      13

VASP's OSZICAR for LuB6SbO12, on the final 6×6×2 k-mesh:
       N       E                     dE             d eps       ncg     rms          rms(c)
DAV:   1    -0.227879826023E+03   -0.22788E+03   -0.36626E+00 10536   0.266E+01    0.147E+00
DAV:   2    -0.227891169743E+03   -0.11344E-01   -0.56616E-01 10072   0.968E+00    0.901E-01
DAV:   3    -0.227904444101E+03   -0.13274E-01   -0.23639E-01 10392   0.650E+00    0.494E-01
DAV:   4    -0.227909747664E+03   -0.53036E-02   -0.66157E-02 10224   0.342E+00    0.286E-01
DAV:   5    -0.227912838586E+03   -0.30909E-02   -0.33684E-02 11504   0.137E+00    0.117E-01
DAV:   6    -0.227913834922E+03   -0.99634E-03   -0.88289E-03  9848   0.557E-01    0.919E-02
DAV:   7    -0.227913807393E+03    0.27529E-04   -0.72504E-04 10880   0.824E-01    0.288E-02
DAV:   8    -0.227913853058E+03   -0.45665E-04   -0.56172E-04 10216   0.301E-01    0.129E-02
DAV:   9    -0.227913867613E+03   -0.14555E-04   -0.16939E-04  8152   0.744E-02    0.115E-02
DAV:  10    -0.227913858969E+03    0.86440E-05   -0.27055E-05  6592   0.855E-02    0.887E-03
DAV:  11    -0.227913859397E+03   -0.42708E-06   -0.52277E-06  5104   0.542E-02
   1 F= -.22791386E+03 E0= -.22791386E+03  d E =-.332076E-12

B2O3, as DFT relaxed it:
Cmc21; a 7.787, b 4.596, c 4.124, α 90.0, β 90.0, γ 90.0
B 8b 0.664 0.339 0.432
O 4a 0.000 0.750 0.502
O 8b 0.293 0.631 0.580
B has 4 O at 1.38–1.51 Å.

The relaxation of B2O3 on the coarser k-mesh, printed by the script:
step  energy/eV  volume/Å³  force/(eV/Å)  pressure/GPa  cycles
   1  -89.48263      74.31        0.0625        -0.774       8
   2  -89.48444     73.675        0.0291        -0.031       9
   3  -89.48498     73.806        0.0028         0.015       9

VASP's OSZICAR for B2O3, on the final 6×6×6 k-mesh:
       N       E                     dE             d eps       ncg     rms          rms(c)
DAV:   1    -0.894939209150E+02   -0.89494E+02   -0.18401E+00  5272   0.190E+01    0.110E+00
DAV:   2    -0.894844545540E+02    0.94664E-02   -0.88854E-02  6264   0.454E+00    0.586E-01
DAV:   3    -0.894848408069E+02   -0.38625E-03   -0.20104E-02  6680   0.136E+00    0.250E-01
DAV:   4    -0.894852429853E+02   -0.40218E-03   -0.37626E-03  6752   0.135E+00    0.137E-01
DAV:   5    -0.894849180999E+02    0.32489E-03   -0.10006E-03  6608   0.659E-01    0.170E-02
DAV:   6    -0.894849621129E+02   -0.44013E-04   -0.33806E-04  6504   0.132E-01    0.256E-02
DAV:   7    -0.894849564914E+02    0.56215E-05   -0.17008E-05  6088   0.830E-02    0.844E-03
DAV:   8    -0.894849565781E+02   -0.86691E-07   -0.44183E-06  3600   0.267E-02
   1 F= -.89484957E+02 E0= -.89484957E+02  d E =-.512732E-11

The lowest states of the two searches for BSbO3, in the potential:
group  atoms  Å³/atom  meV/atom
P21/c     20    12.24       0.0
P21/c     20    12.24       0.0
P21/c     20    12.16       2.8
P21       20    12.41       3.9
P21       20    12.42       3.9
Pbca      40    12.36       4.2
Pc        20    12.23      10.0
P21/c     20    13.06      10.8
P21/c     20    13.06      10.8
P1        10    13.17      13.2
P1        10    13.17      13.2
P21/c     20    13.03      21.4

The lowest of them:
P21/c; a 9.943, b 4.407, c 5.754, α 90.0, β 103.9, γ 90.0
B 4e 0.440 0.305 0.685
Sb 4e 0.836 0.519 0.597
O 4e 0.545 0.382 0.300
O 4e 0.076 0.174 0.160
O 4e 0.681 0.809 0.448
B has 3 O at 1.36–1.39 Å; Sb has 3 O at 1.99–2.03 Å.

The lowest states of the two searches for B3SbO6, in the potential:
group  atoms  Å³/atom  meV/atom
C2        10    10.73       0.0
C2        10    10.73       0.0
P1        30    10.97      15.1
P1        20    11.51      20.6
P1        20    11.12      21.4
P1        20    11.07      21.4
P1        20    11.08      22.3
R3        10    11.57      23.9
P21       20    11.94      32.9
P1        10    11.47      39.0
P1        30    11.59      40.3
P1        20    10.93      45.2

The lowest of them:
C2; a 7.116, b 4.926, c 6.363, α 90.0, β 105.7, γ 90.0
B 4c 0.254 0.943 0.198
B 2a 0.500 0.790 0.000
Sb 2b 0.500 0.516 0.500
O 4c 0.301 0.791 0.384
O 4c 0.352 0.961 0.046
O 4c 0.408 0.609 0.811
B has 3 or 4 O at 1.34–1.50 Å; Sb has 4 O at 1.95–2.29 Å.

The lowest states of the two searches for B4Sb2O9, in the potential:
group  atoms  Å³/atom  meV/atom
P21/c     60    12.11       0.0
P-1       15    12.77       4.3
P-1       15    12.01       4.5
Cc        30    12.58       5.4
P1        30    12.73       8.6
P1        60    12.25      11.2
C2        15    11.67      12.8
P1        15    11.88      16.7
P1        15    12.25      20.4
P1        15    12.21      24.5
P1        15    13.54      24.9
P1        15    12.03      25.6

The lowest of them:
P21/c; a 13.187, b 6.792, c 8.567, α 90.0, β 108.7, γ 90.0
B 4e 0.046 0.287 0.960
B 4e 0.947 0.203 0.158
B 4e 0.548 0.298 0.460
B 4e 0.449 0.248 0.663
Sb 4e 0.749 0.766 0.652
Sb 4e 0.748 0.248 0.360
O 4e 0.034 0.261 0.113
O 4e 0.145 0.873 0.945
O 4e 0.144 0.337 0.959
O 4e 0.044 0.722 0.177
O 4e 0.745 0.039 0.710
O 4e 0.536 0.302 0.615
O 4e 0.644 0.824 0.431
O 4e 0.639 0.371 0.447
O 4e 0.537 0.766 0.670
B has 3 O at 1.34–1.39 Å; Sb has 3 O at 1.92–2.00 Å.

The lowest states of the two searches for B2Sb4O9, in the potential:
group  atoms  Å³/atom  meV/atom
P1        15    15.58       0.0
P1        15    15.75       1.2
P1        15    14.09       5.7
P1        15    14.61       6.1
P1        15    15.08       6.2
P1        15    15.07       6.2
P1        15    14.87       8.0
P1        15    14.76       8.4
P1        15    14.72       8.8
P1        30    14.91       8.8
P1        30    15.02       9.0
P1        15    16.07       9.6

The lowest of them:
P1; a 4.168, b 6.967, c 8.512, α 92.2, β 100.2, γ 105.3
B 0.280 0.713 0.567
B 0.552 0.863 0.348
Sb 0.492 0.427 0.358
Sb 0.435 0.263 0.760
Sb 0.857 0.076 0.089
Sb 0.149 0.624 0.900
O 0.634 0.699 0.291
O 0.603 0.031 0.268
O 0.084 0.349 0.188
O 0.418 0.871 0.484
O 0.011 0.335 0.818
O 0.618 0.548 0.850
O 0.475 0.156 0.971
O 0.250 0.520 0.514
O 0.153 0.755 0.697
B has 3 O at 1.36–1.38 Å; Sb has 3 or 4 O at 1.95–2.27 Å.

The lowest states of the two searches for BSb3O6, in the potential:
group  atoms  Å³/atom  meV/atom
C2/c      40    14.13       0.0
P-1       60    14.28       8.6
P-1       20    15.94       9.4
P-1       20    14.44      15.6
P-1       20    14.44      15.6
P1        20    14.88      18.8
Pc        20    16.14      18.9
P63/m     20    18.71      21.8
P1        10    15.63      22.9
P1        10    15.64      22.9
Pc        20    15.58      23.7
P1        20    15.94      24.6

The lowest of them:
C2/c; a 14.942, b 9.900, c 9.280, α 90.0, β 124.6, γ 90.0
B 8f 0.612 0.491 0.469
Sb 8f 0.896 0.504 0.016
Sb 8f 0.158 0.789 0.230
Sb 8f 0.123 0.195 0.244
O 8f 0.799 0.610 0.799
O 8f 0.785 0.327 0.887
O 8f 0.027 0.620 0.049
O 8f 0.079 0.895 0.011
O 8f 0.872 0.868 0.955
O 8f 0.628 0.499 0.836
B has 3 O at 1.36–1.38 Å; Sb has 3 or 4 O at 1.98–2.24 Å.

The lowest states of the two searches for Lu2B3SbO9, in the potential:
group  atoms  Å³/atom  meV/atom
P-1       30    11.20       0.0
P-1       30    11.20       0.0
P-1       30    11.47       2.7
P-1       60    11.82       4.0
P-1       60    11.82       4.0
P-1       30    11.74       5.2
P1        60    11.34       9.2
P1        60    11.34       9.2
P1        60    11.57      10.7
P1        60    11.42      12.0
P1        60    11.47      12.1
P1        60    11.25      13.2

The lowest of them:
P-1; a 6.248, b 7.654, c 8.108, α 94.4, β 108.1, γ 111.0
Lu 2i 0.496 0.249 0.470
Lu 2i 0.093 0.584 0.827
B 2i 0.003 0.764 0.488
B 2i 0.626 0.571 0.806
B 2i 0.730 0.073 0.817
Sb 2i 0.234 0.076 0.819
O 2i 0.194 0.192 0.587
O 2i 0.529 0.067 0.683
O 2i 0.445 0.638 0.782
O 2i 0.122 0.816 0.671
O 2i 0.090 0.671 0.396
O 2i 0.685 0.544 0.656
O 2i 0.775 0.542 0.956
O 2i 0.140 0.017 0.239
O 2i 0.775 0.138 0.990
Lu has 7 or 8 O at 2.16–2.56 Å; B has 3 O at 1.34–1.40 Å; Sb has 4 O at 2.00–2.34 Å.

The lowest states of the two searches for Lu3B4SbO12, in the potential:
group  atoms  Å³/atom  meV/atom
P-1       40    11.13       0.0
P-1       40    11.13       0.0
P-1       40    11.14       1.5
P21       40    11.46       4.3
Pc        40    11.38       7.4
Cc        40    11.09       7.8
P1        40    11.22       8.9
R3        20    11.93       9.9
R3        20    11.93       9.9
P1        40    11.38      10.3
P-1       40    11.13      10.6
P1        20    11.07      11.3

The lowest of them:
P-1; a 7.398, b 7.678, c 8.372, α 78.2, β 77.8, γ 76.0
Lu 2i 0.693 0.520 0.273
Lu 2i 0.200 0.542 0.220
Lu 2i 0.792 0.969 0.275
B 2i 0.011 0.250 0.478
B 2i 0.997 0.265 0.024
B 2i 0.512 0.237 0.031
B 2i 0.478 0.288 0.466
Sb 2i 0.722 0.990 0.768
O 2i 0.971 0.886 0.850
O 2i 0.617 0.537 0.585
O 2i 0.973 0.398 0.361
O 2i 0.160 0.104 0.447
O 2i 0.928 0.228 0.642
O 2i 0.645 0.225 0.370
O 2i 0.591 0.794 0.380
O 2i 0.162 0.604 0.952
O 2i 0.532 0.358 0.888
O 2i 0.642 0.083 0.066
O 2i 0.340 0.264 0.143
O 2i 0.106 0.273 0.870
Lu has 7 or 8 O at 2.17–2.58 Å; B has 3 O at 1.35–1.41 Å; Sb has 3 O at 2.02–2.06 Å.

The lowest states of the two searches for LuB4SbO9, in the potential:
group  atoms  Å³/atom  meV/atom
P-1       30    10.88       0.0
P1        30    11.08       4.0
P1        30    11.10       9.7
P1        15    10.61      10.1
P1        30    10.95      10.3
P1        30    11.20      10.7
P1        60    10.96      10.8
P1        30    10.61      14.4
P1        15    10.96      17.3
P1        15    10.58      18.6
P1        15    10.73      27.6
P1        15    11.89      29.5

The lowest of them:
P-1; a 4.278, b 6.633, c 11.756, α 100.5, β 94.5, γ 92.3
Lu 2i 0.955 0.224 0.322
B 2i 0.414 0.266 0.504
B 2i 0.530 0.824 0.890
B 2i 0.046 0.736 0.978
B 2i 0.943 0.276 0.624
Sb 2i 0.649 0.718 0.197
O 2i 0.031 0.294 0.919
O 2i 0.954 0.891 0.317
O 2i 0.512 0.738 0.606
O 2i 0.600 0.059 0.180
O 2i 0.851 0.792 0.889
O 2i 0.090 0.268 0.513
O 2i 0.606 0.262 0.601
O 2i 0.362 0.720 0.958
O 2i 0.939 0.539 0.291
Lu has 6 O at 2.19–2.36 Å; B has 3 or 4 O at 1.33–1.48 Å; Sb has 4 O at 2.00–2.32 Å.

The lowest states of the two searches for LuB6SbO12, in the potential:
group  atoms  Å³/atom  meV/atom
C2        20    11.24       0.0
C2        20    11.24       0.0
P1        40    11.40       1.1
P1        40    11.35       3.6
P1        20    11.45       7.0
P1        20    11.44       7.0
P1        20    11.17       8.7
P1        20    11.18       8.7
P1        40    11.13       8.8
C2        40    10.46       9.8
P1        20    11.04      10.5
P1        20    10.52      11.5

The lowest of them:
C2; a 6.752, b 5.296, c 12.886, α 90.0, β 102.7, γ 90.0
Lu 2a 0.000 0.844 0.000
B 4c 0.541 0.139 0.257
B 4c 0.777 0.479 0.352
B 4c 0.702 0.472 0.844
Sb 2b 0.000 0.890 0.500
O 4c 0.382 0.977 0.276
O 4c 0.879 0.804 0.649
O 4c 0.804 0.628 0.440
O 4c 0.798 0.484 0.764
O 4c 0.962 0.805 0.165
O 4c 0.744 0.589 0.942
Lu has 6 O at 2.19–2.34 Å; B has 3 or 4 O at 1.33–1.49 Å; Sb has 4 O at 1.96–2.29 Å.

The lowest states of the two searches for LuBSb2O6, in the potential:
group  atoms  Å³/atom  meV/atom
P-1       20    13.55       0.0
P-1       20    13.72       1.9
P1        20    13.51      24.4
P-1       20    14.38      25.0
P-1       20    14.04      33.6
P1        20    14.26      33.8
P1        20    14.44      35.1
P1        20    13.90      36.4
P-1       20    13.30      46.4
P1        20    13.67      48.1
P1        20    14.39      53.1
P1        40    13.67      55.2

The lowest of them:
P-1; a 5.365, b 7.131, c 7.878, α 72.7, β 70.5, γ 82.7
Lu 2i 0.723 0.704 0.952
B 2i 0.699 0.047 0.157
Sb 2i 0.940 0.297 0.737
Sb 2i 0.618 0.294 0.357
O 2i 0.549 0.516 0.815
O 2i 0.558 0.903 0.716
O 2i 0.758 0.842 0.172
O 2i 0.893 0.139 0.203
O 2i 0.954 0.497 0.183
O 2i 0.315 0.851 0.035
Lu has 8 O at 2.24–2.55 Å; B has 4 O at 1.44–1.49 Å; Sb has 3 or 4 O at 1.95–2.25 Å.

The lowest states of the two searches for Lu2B2Sb2O9, in the potential:
group  atoms  Å³/atom  meV/atom
P1        30    12.65       0.0
P-1       30    12.57       7.2
P-1       30    12.59       7.6
P1        30    12.63       9.4
P1        30    13.38       9.6
P1        15    13.80      10.0
P-1       30    12.64      10.3
P1        30    12.62      11.8
P1        30    12.73      12.6
P1        15    13.61      13.0
P1        30    12.54      13.6
P1        30    12.54      16.8

The lowest of them:
P1; a 5.355, b 7.333, c 10.212, α 71.8, β 85.3, γ 89.7
Lu 0.248 0.953 0.818
Lu 0.806 0.210 0.559
Lu 0.322 0.441 0.331
Lu 0.702 0.737 0.041
B 0.278 0.385 0.644
B 0.718 0.175 0.863
B 0.147 0.791 0.160
B 0.794 0.665 0.368
Sb 0.853 0.699 0.690
Sb 0.324 0.423 0.924
Sb 0.774 0.182 0.226
Sb 0.387 0.880 0.489
O 0.063 0.901 0.042
O 0.430 0.674 0.914
O 0.945 0.720 0.864
O 0.672 0.352 0.884
O 0.134 0.417 0.534
O 0.563 0.021 0.931
O 0.436 0.234 0.676
O 0.084 0.945 0.610
O 0.269 0.516 0.719
O 0.518 0.149 0.396
O 0.601 0.429 0.159
O 0.010 0.246 0.338
O 0.779 0.830 0.400
O 0.653 0.503 0.433
O 0.577 0.903 0.645
O 0.961 0.659 0.253
O 0.382 0.751 0.198
O 0.923 0.161 0.777
Lu has 7 or 8 O at 2.17–2.58 Å; B has 3 O at 1.33–1.45 Å; Sb has 3 or 4 O at 1.90–2.29 Å.

The lowest states of the two searches for LuB4Sb2O10, in the potential:
group  atoms  Å³/atom  meV/atom
P1        34    13.08       0.0
P1        34    12.20       0.0
P1        34    12.36       3.1
P1        34    12.56       6.5
P1        34    12.92       6.7
P1        34    12.10       6.7
P1        34    13.50       6.9
P1        34    13.04       7.7
P1        34    13.47       7.8
P1        34    13.35       9.2
P1        34    13.66       9.7
P1        34    13.52      10.0

The lowest of them:
P1; a 4.300, b 8.381, c 12.998, α 105.8, β 98.8, γ 90.8
Lu 0.129 0.730 0.112
Lu 0.132 0.220 0.125
B 0.295 0.086 0.348
B 0.732 0.076 0.849
B 0.187 0.111 0.752
B 0.750 0.107 0.249
B 0.874 0.366 0.966
B 0.622 0.573 0.882
B 0.783 0.717 0.264
B 0.915 0.862 0.944
Sb 0.593 0.083 0.573
Sb 0.278 0.604 0.383
Sb 0.750 0.403 0.545
Sb 0.329 0.681 0.692
O 0.231 0.105 0.447
O 0.243 0.133 0.657
O 0.684 0.662 0.342
O 0.071 0.070 0.254
O 0.396 0.088 0.834
O 0.867 0.109 0.759
O 0.636 0.737 0.167
O 0.101 0.943 0.038
O 0.877 0.198 0.953
O 0.795 0.909 0.857
O 0.188 0.403 0.276
O 0.229 0.456 0.590
O 0.604 0.076 0.328
O 0.110 0.743 0.280
O 0.357 0.606 0.823
O 0.770 0.603 0.673
O 0.637 0.166 0.166
O 0.066 0.459 0.056
O 0.846 0.696 0.945
O 0.664 0.418 0.893
Lu has 6 or 7 O at 2.11–2.42 Å; B has 3 or 4 O at 1.32–1.50 Å; Sb has 2 or 3 O at 1.87–2.13 Å.
